# More states and competing phases in DFT: La2GaCu10Si5Sb6

DFT here is VASP in r²SCAN+rVV10.

Sb, as DFT relaxed it:
R-3m; a 4.335, b 4.335, c 11.390, α 90.0, β 90.0, γ 120.0
Sb 6c 0.000 0.000 0.733
Sb has 6 neighbours at 2.92–3.39 Å.

The relaxation of Sb on the coarser k-mesh, printed by the script:
step  energy/eV  volume/Å³  force/(eV/Å)  pressure/GPa  cycles
   1  -50.66939     62.534        0.0148        -0.148      10
   2  -50.66781      61.29        0.0093         0.607       9
   3  -50.66974     62.091        0.0198         0.028      12
   4  -50.65964     62.091         0.086        -0.042      10
   5  -50.65835     60.854        0.0974         0.698       9
   6  -50.66031     61.625        0.0182         0.096      10
   7  -50.66063     61.627        0.0001         0.216       9
   8  -50.66037     61.971        0.0112        -0.228      13
   9  -50.66061     61.793        0.0005        -0.081      10

VASP's OSZICAR for Sb, on the final 9×11×9 k-mesh:
       N       E                     dE             d eps       ncg     rms          rms(c)
DAV:   1    -0.506499846395E+02   -0.50650E+02   -0.65713E-01 42632   0.145E+01    0.457E-01
DAV:   2    -0.506576911197E+02   -0.77065E-02   -0.39731E-02 47916   0.230E+00    0.373E-01
DAV:   3    -0.506608853613E+02   -0.31942E-02   -0.52453E-03 42016   0.774E-01    0.585E-02
DAV:   4    -0.506609696125E+02   -0.84251E-04   -0.60408E-04 47612   0.326E-01    0.390E-02
DAV:   5    -0.506609642419E+02    0.53706E-05   -0.88215E-05 46548   0.212E-01    0.809E-03
DAV:   6    -0.506609698585E+02   -0.56166E-05   -0.45723E-06 26668   0.535E-02    0.606E-03
DAV:   7    -0.506609671175E+02    0.27410E-05   -0.19093E-06 26720   0.253E-02    0.192E-03
DAV:   8    -0.506609680657E+02   -0.94823E-06   -0.31461E-07 20300   0.292E-02    0.783E-04
DAV:   9    -0.506609679885E+02    0.77173E-07   -0.19414E-07 18544   0.116E-02
   1 F= -.50660968E+02 E0= -.50660613E+02  d E =-.710953E-03

Cu, as DFT relaxed it:
Fm-3m; a 3.561, b 3.561, c 3.561, α 90.0, β 90.0, γ 90.0
Cu 4a 0.000 0.000 0.000
Cu has 12 neighbours at 2.52 Å.

The relaxation of Cu on the coarser k-mesh, printed by the script:
step  energy/eV  volume/Å³  force/(eV/Å)  pressure/GPa  cycles
   1  -10.55191     11.454             0        -2.731       8
   2  -10.55364     11.261             0        -0.175      11
   3  -10.54622     11.261             0         0.395       8
   4  -10.54627     11.286             0        -0.132      12

VASP's OSZICAR for Cu, on the final 16×16×16 k-mesh:
       N       E                     dE             d eps       ncg     rms          rms(c)
DAV:   1    -0.106254154828E+02   -0.10625E+02   -0.66552E-01  6004   0.853E+00    0.321E+00
DAV:   2    -0.105714252997E+02    0.53990E-01   -0.10028E+00  7188   0.109E+01    0.164E+00
DAV:   3    -0.105464818891E+02    0.24943E-01   -0.16833E-01  7212   0.416E+00    0.105E-01
DAV:   4    -0.105470210591E+02   -0.53917E-03   -0.15921E-03  7096   0.243E-01    0.528E-02
DAV:   5    -0.105470347715E+02   -0.13712E-04   -0.20643E-05  6572   0.570E-02    0.272E-02
DAV:   6    -0.105470245210E+02    0.10250E-04   -0.45986E-05  7136   0.574E-02    0.409E-03
DAV:   7    -0.105470248408E+02   -0.31983E-06   -0.86348E-07  6920   0.887E-03    0.235E-03
DAV:   8    -0.105470249001E+02   -0.59231E-07   -0.22248E-08  4140   0.131E-03
   1 F= -.10547025E+02 E0= -.10546271E+02  d E =-.150812E-02

LaCu9Si4, as DFT relaxed it:
I4/mcm; a 8.041, b 8.041, c 11.488, α 90.0, β 90.0, γ 90.0
La 4a 0.500 0.500 0.250
Cu 16k 0.203 0.936 0.500
Cu 16l 0.877 0.623 0.318
Cu 4d 0.500 0.000 0.500
Si 16l 0.325 0.175 0.383
La has 24 neighbours at 3.28–3.34 Å; Cu has 12 neighbours at 2.39–3.34 Å; Si has 11 neighbours at 2.39–3.34 Å.

The relaxation of LaCu9Si4 on the coarser k-mesh, printed by the script:
step   energy/eV  volume/Å³  force/(eV/Å)  pressure/GPa  cycles
   1  -326.80973    375.096        0.0611         -1.57      14
   2  -326.83607    371.009        0.0055         0.166      16
   3  -326.83573    371.396        0.0005        -0.175      27

VASP's OSZICAR for LaCu9Si4, on the final 5×5×6 k-mesh:
       N       E                     dE             d eps       ncg     rms          rms(c)
DAV:   1    -0.328384867847E+03   -0.32838E+03   -0.14133E+01 28664   0.310E+01    0.154E+01
DAV:   2    -0.327231417967E+03    0.11534E+01   -0.15598E+01 23944   0.472E+01    0.100E+01
DAV:   3    -0.326863060311E+03    0.36836E+00   -0.42084E+00 24408   0.315E+01    0.408E+00
DAV:   4    -0.326831513047E+03    0.31547E-01   -0.61097E-01 25192   0.106E+01    0.249E+00
DAV:   5    -0.326855642189E+03   -0.24129E-01   -0.27376E-01 27464   0.436E+00    0.218E+00
DAV:   6    -0.326849500488E+03    0.61417E-02   -0.14099E-01 22256   0.565E+00    0.103E+00
DAV:   7    -0.326851958632E+03   -0.24581E-02   -0.39930E-02 29856   0.165E+00    0.700E-01
DAV:   8    -0.326852070337E+03   -0.11170E-03   -0.14096E-02 24752   0.163E+00    0.352E-01
DAV:   9    -0.326851947244E+03    0.12309E-03   -0.52378E-03 26264   0.792E-01    0.207E-01
DAV:  10    -0.326851993085E+03   -0.45841E-04   -0.11815E-03 28568   0.301E-01    0.115E-01
DAV:  11    -0.326852001151E+03   -0.80665E-05   -0.25179E-04 28112   0.160E-01    0.663E-02
DAV:  12    -0.326852005073E+03   -0.39213E-05   -0.92172E-05 23400   0.105E-01    0.197E-02
DAV:  13    -0.326852004808E+03    0.26512E-06   -0.16954E-05 12904   0.635E-02
   1 F= -.32685200E+03 E0= -.32683644E+03  d E =-.311228E-01

CuSb, as DFT relaxed it:
P63/mmc; a 4.151, b 4.151, c 5.115, α 90.0, β 90.0, γ 120.0
Cu 2a 0.000 0.000 0.000
Sb 2c 0.667 0.333 0.750
Cu has 8 neighbours at 2.56–2.72 Å; Sb has 6 neighbours at 2.72 Å.

The relaxation of CuSb on the coarser k-mesh, printed by the script:
step  energy/eV  volume/Å³  force/(eV/Å)  pressure/GPa  cycles
   1  -71.55463     77.036             0        -0.818      11
   2  -71.55744      76.28             0         0.078      12
   3  -71.55762     76.334             0         0.051      11

VASP's OSZICAR for CuSb, on the final 9×9×7 k-mesh:
       N       E                     dE             d eps       ncg     rms          rms(c)
DAV:   1    -0.717639468386E+02   -0.71764E+02   -0.15997E+00  7096   0.187E+01    0.470E+00
DAV:   2    -0.717540697360E+02    0.98771E-02   -0.14997E+00  6856   0.233E+01    0.384E+00
DAV:   3    -0.716211429185E+02    0.13293E+00   -0.37431E-01  6512   0.125E+01    0.437E-01
DAV:   4    -0.716244374432E+02   -0.32945E-02   -0.16123E-02  6384   0.123E+00    0.236E-01
DAV:   5    -0.716253710277E+02   -0.93358E-03   -0.21965E-03  7000   0.556E-01    0.653E-02
DAV:   6    -0.716253604312E+02    0.10596E-04   -0.39465E-04  5608   0.299E-01    0.282E-02
DAV:   7    -0.716253579631E+02    0.24682E-05   -0.26607E-05  5296   0.516E-02    0.481E-03
DAV:   8    -0.716253587340E+02   -0.77089E-06   -0.39848E-06  3440   0.284E-02
   1 F= -.71625359E+02 E0= -.71619854E+02  d E =-.110092E-01

La4Cu3Sb8, as DFT relaxed it:
I-42m; a 6.240, b 6.240, c 20.165, α 90.0, β 90.0, γ 90.0
La 8i 0.749 0.251 0.880
Cu 2b 0.500 0.500 0.000
Cu 4c 0.500 0.000 0.000
Sb 8i 0.747 0.253 0.568
Sb 4e 0.000 0.000 0.750
Sb 4d 0.500 0.000 0.750
La has 16 neighbours at 3.27–4.43 Å; Cu has 8 neighbours at 2.60–3.27 Å; Sb has 8 neighbours at 2.60–3.79 Å.

The relaxation of La4Cu3Sb8 on the coarser k-mesh, printed by the script:
step   energy/eV  volume/Å³  force/(eV/Å)  pressure/GPa  cycles
   1  -364.54508    396.669        0.1319        -0.976      33
   2  -364.54844    388.785        0.1403         0.291      20
   3   -364.5727     391.81        0.0434         0.271      30
   4  -364.57545    393.421        0.0212        -0.374      26
   5  -364.57635    391.951        0.0116         0.159      23
   6  -364.57646    392.601        0.0051        -0.089       5

VASP's OSZICAR for La4Cu3Sb8, on the final 6×6×4 k-mesh:
       N       E                     dE             d eps       ncg     rms          rms(c)
DAV:   1    -0.368066568263E+03   -0.36807E+03   -0.23764E+01 18060   0.645E+01    0.264E+01
DAV:   2    -0.364806296014E+03    0.32603E+01   -0.26864E+01 18256   0.589E+01    0.128E+01
DAV:   3    -0.364459766606E+03    0.34653E+00   -0.35384E+00 18716   0.262E+01    0.485E+00
DAV:   4    -0.364467270541E+03   -0.75039E-02   -0.88168E-01 19016   0.104E+01    0.557E+00
DAV:   5    -0.364457289539E+03    0.99810E-02   -0.50443E-01 18848   0.826E+00    0.213E+00
DAV:   6    -0.364462800412E+03   -0.55109E-02   -0.15521E-01 19040   0.503E+00    0.124E+00
DAV:   7    -0.364466629567E+03   -0.38292E-02   -0.10728E-01 19032   0.334E+00    0.655E-01
DAV:   8    -0.364468686763E+03   -0.20572E-02   -0.31242E-02 19040   0.192E+00    0.344E-01
DAV:   9    -0.364469896406E+03   -0.12096E-02   -0.12375E-02 19024   0.940E-01    0.340E-01
DAV:  10    -0.364472117055E+03   -0.22206E-02   -0.87583E-03 19040   0.697E-01    0.559E-01
DAV:  11    -0.364471013305E+03    0.11037E-02   -0.37843E-03 18440   0.637E-01    0.304E-01
DAV:  12    -0.364469945535E+03    0.10678E-02   -0.11194E-02 17752   0.901E-01    0.915E-01
DAV:  13    -0.364471845992E+03   -0.19005E-02   -0.12270E-02 18392   0.660E-01    0.135E+00
DAV:  14    -0.364472035407E+03   -0.18941E-03   -0.21500E-03 17384   0.525E-01    0.133E+00
DAV:  15    -0.364472459833E+03   -0.42443E-03   -0.74941E-04 16128   0.223E-01    0.144E+00
DAV:  16    -0.364472395736E+03    0.64097E-04   -0.28738E-04 14088   0.182E-01    0.140E+00
DAV:  17    -0.364472638130E+03   -0.24239E-03   -0.15994E-04 11528   0.119E-01    0.146E+00
DAV:  18    -0.364473702183E+03   -0.10641E-02   -0.52206E-04 13184   0.195E-01    0.163E+00
DAV:  19    -0.364472712552E+03    0.98963E-03   -0.38845E-04 12344   0.239E-01    0.146E+00
DAV:  20    -0.364473735923E+03   -0.10234E-02   -0.29154E-04 11520   0.178E-01    0.161E+00
DAV:  21    -0.364472775615E+03    0.96031E-03   -0.68367E-04 14856   0.278E-01    0.141E+00
DAV:  22    -0.364472675060E+03    0.10056E-03   -0.78003E-04 14112   0.212E-01    0.130E+00
DAV:  23    -0.364472852722E+03   -0.17766E-03   -0.34276E-04 13880   0.231E-01    0.138E+00
DAV:  24    -0.364471091100E+03    0.17616E-02   -0.13937E-03 15984   0.323E-01    0.105E+00
DAV:  25    -0.364469496186E+03    0.15949E-02   -0.53993E-03 17256   0.599E-01    0.441E-01
DAV:  26    -0.364469556136E+03   -0.59950E-04   -0.19226E-03 17312   0.392E-01    0.347E-01
DAV:  27    -0.364469606936E+03   -0.50801E-04   -0.49348E-04 13088   0.216E-01    0.374E-01
DAV:  28    -0.364469651593E+03   -0.44656E-04   -0.58712E-04 13624   0.175E-01    0.341E-01
DAV:  29    -0.364469646085E+03    0.55074E-05   -0.19822E-04 12544   0.138E-01    0.345E-01
DAV:  30    -0.364469652620E+03   -0.65345E-05   -0.76013E-05 11320   0.885E-02    0.279E-01
DAV:  31    -0.364469633441E+03    0.19179E-04   -0.31785E-05 11320   0.739E-02    0.254E-01
DAV:  32    -0.364469615353E+03    0.18088E-04   -0.11917E-05  8896   0.513E-02    0.217E-01
DAV:  33    -0.364469571891E+03    0.43461E-04   -0.14707E-04 10712   0.104E-01    0.135E-01
DAV:  34    -0.364469575945E+03   -0.40542E-05   -0.98487E-05 11872   0.768E-02    0.105E-01
DAV:  35    -0.364469578470E+03   -0.25249E-05   -0.20601E-05 11008   0.772E-02
   1 F= -.36446958E+03 E0= -.36445603E+03  d E =-.270994E-01

GaCu6Si, as DFT relaxed it:
P-6m2; a 5.150, b 5.150, c 4.096, α 90.0, β 90.0, γ 120.0
Ga 1a 0.000 0.000 0.000
Cu 3j 0.498 0.996 0.000
Cu 3k 0.832 0.663 0.500
Si 1d 0.333 0.667 0.500
Ga has 12 neighbours at 2.54–2.58 Å; Cu has 12 neighbours at 2.52–2.60 Å; Si has 12 neighbours at 2.52–2.58 Å.

The relaxation of GaCu6Si on the coarser k-mesh, printed by the script:
step  energy/eV  volume/Å³  force/(eV/Å)  pressure/GPa  cycles
   1  -83.59168     94.814        0.0722        -1.522      17
   2  -83.61004     93.854        0.0115         0.461      12
   3   -83.6102     94.089        0.0017         0.021      13

VASP's OSZICAR for GaCu6Si, on the final 8×8×8 k-mesh:
       N       E                     dE             d eps       ncg     rms          rms(c)
DAV:   1    -0.842609014044E+02   -0.84261E+02   -0.42507E+00  8312   0.370E+01    0.998E+00
DAV:   2    -0.839546931769E+02    0.30621E+00   -0.46188E+00  7008   0.597E+01    0.711E+00
DAV:   3    -0.836439216754E+02    0.31077E+00   -0.12494E+00  6712   0.365E+01    0.216E+00
DAV:   4    -0.836305090034E+02    0.13413E-01   -0.24105E-01  7936   0.103E+01    0.214E+00
DAV:   5    -0.836397816279E+02   -0.92726E-02   -0.91892E-02  7384   0.325E+00    0.246E+00
DAV:   6    -0.836425684009E+02   -0.27868E-02   -0.13801E-02  9824   0.147E+00    0.299E+00
DAV:   7    -0.836631385393E+02   -0.20570E-01   -0.94458E-02  7072   0.649E+00    0.604E+00
DAV:   8    -0.836649595094E+02   -0.18210E-02   -0.30235E-01  6696   0.955E+00    0.754E+00
DAV:   9    -0.836514053246E+02    0.13554E-01   -0.18624E-02  6608   0.222E+00    0.518E+00
DAV:  10    -0.836423832627E+02    0.90221E-02   -0.23767E-02  6752   0.283E+00    0.227E+00
DAV:  11    -0.836427418794E+02   -0.35862E-03   -0.21578E-03  7632   0.375E-01    0.238E+00
DAV:  12    -0.836427595663E+02   -0.17687E-04   -0.34654E-05  7744   0.484E-02    0.242E+00
DAV:  13    -0.836423479450E+02    0.41162E-03   -0.43756E-04  7712   0.720E-01    0.159E+00
DAV:  14    -0.836417453375E+02    0.60261E-03   -0.18342E-03  6800   0.486E-01    0.647E-01
DAV:  15    -0.836419552047E+02   -0.20987E-03   -0.47474E-04  6448   0.586E-01    0.830E-01
DAV:  16    -0.836418727058E+02    0.82499E-04   -0.69816E-05  8376   0.763E-02    0.566E-01
DAV:  17    -0.836418632266E+02    0.94792E-05   -0.32077E-05  7880   0.459E-02    0.439E-01
DAV:  18    -0.836418151088E+02    0.48118E-04   -0.10935E-05  6520   0.735E-02    0.235E-01
DAV:  19    -0.836417884633E+02    0.26645E-04   -0.27964E-05  7760   0.795E-02    0.598E-02
DAV:  20    -0.836417850905E+02    0.33729E-05   -0.19156E-06  4160   0.213E-02    0.286E-02
DAV:  21    -0.836417809856E+02    0.41049E-05   -0.34415E-06  3568   0.134E-02    0.121E-02
DAV:  22    -0.836417810240E+02   -0.38455E-07   -0.91914E-07  3240   0.862E-03
   1 F= -.83641781E+02 E0= -.83631185E+02  d E =-.211911E-01

GaCu3, as DFT relaxed it:
Pmmn (origin choice 1); a 4.171, b 5.089, c 4.517, α 90.0, β 90.0, γ 90.0
Ga 2a 0.000 0.000 0.668
Cu 2b 0.000 0.500 0.664
Cu 4e 0.000 0.749 0.162
Ga has 12 neighbours at 2.54–2.62 Å; Cu has 12 neighbours at 2.54–2.62 Å.

The relaxation of GaCu3 on the coarser k-mesh, printed by the script:
step  energy/eV  volume/Å³  force/(eV/Å)  pressure/GPa  cycles
   1  -86.17129     96.716         0.072        -1.356      19
   2  -86.16898     95.841        0.0655         0.013      12
   3  -86.18137     95.736        0.0105         0.208      11
   4  -86.18196     95.874        0.0043          0.11      12

VASP's OSZICAR for GaCu3, on the final 8×7×7 k-mesh:
       N       E                     dE             d eps       ncg     rms          rms(c)
DAV:   1    -0.867672224294E+02   -0.86767E+02   -0.47343E+00 13032   0.322E+01    0.102E+01
DAV:   2    -0.864499201520E+02    0.31730E+00   -0.48843E+00 11088   0.521E+01    0.707E+00
DAV:   3    -0.861646784984E+02    0.28524E+00   -0.12655E+00 11080   0.328E+01    0.263E+00
DAV:   4    -0.861499458908E+02    0.14733E-01   -0.22171E-01 13720   0.100E+01    0.220E+00
DAV:   5    -0.861626236807E+02   -0.12678E-01   -0.11877E-01 14140   0.268E+00    0.284E+00
DAV:   6    -0.861615225754E+02    0.11011E-02   -0.13599E-02 14780   0.942E-01    0.395E+00
DAV:   7    -0.861634800864E+02   -0.19575E-02   -0.14287E-02 15008   0.183E+00    0.193E+00
DAV:   8    -0.861636282339E+02   -0.14815E-03   -0.22693E-03 12100   0.314E-01    0.183E+00
DAV:   9    -0.861629541214E+02    0.67411E-03   -0.64490E-04 11684   0.718E-01    0.920E-01
DAV:  10    -0.861630171104E+02   -0.62989E-04   -0.21296E-04 11808   0.182E-01    0.101E+00
DAV:  11    -0.861626412292E+02    0.37588E-03   -0.15179E-04 10932   0.191E-01    0.195E-01
DAV:  12    -0.861627302041E+02   -0.88975E-04   -0.32141E-05 10744   0.136E-01    0.444E-01
DAV:  13    -0.861626141772E+02    0.11603E-03   -0.16509E-05 11556   0.315E-02    0.151E-01
DAV:  14    -0.861625859560E+02    0.28221E-04   -0.27812E-06  8552   0.337E-02    0.664E-02
DAV:  15    -0.861625503700E+02    0.35586E-04   -0.73573E-06  9608   0.319E-02    0.588E-02
DAV:  16    -0.861625565623E+02   -0.61923E-05   -0.29831E-06  7280   0.146E-02    0.325E-02
DAV:  17    -0.861625638827E+02   -0.73205E-05   -0.10189E-06  5936   0.186E-02    0.399E-03
DAV:  18    -0.861625629729E+02    0.90979E-06   -0.78257E-07  5708   0.109E-02
   1 F= -.86162563E+02 E0= -.86156840E+02  d E =-.114456E-01

Ga4Cu9, as DFT relaxed it:
P-43m; a 8.612, b 8.612, c 8.612, α 90.0, β 90.0, γ 90.0
Ga 4e 0.878 0.878 0.122
Ga 12i 0.466 0.191 0.809
Cu 4e 0.170 0.170 0.830
Cu 4e 0.395 0.395 0.605
Cu 4e 0.674 0.674 0.326
Cu 6f 0.000 0.000 0.356
Cu 6g 0.500 0.500 0.856
Cu 12i 0.970 0.683 0.317
Ga has 9 or 11 neighbours at 2.43–2.79 Å; Cu has 11 to 13 neighbours at 2.43–2.79 Å.

The relaxation of Ga4Cu9 on the coarser k-mesh, printed by the script:
step   energy/eV  volume/Å³  force/(eV/Å)  pressure/GPa  cycles
   1  -561.74374    647.465        0.1237         -2.09      22
   2  -561.84322    637.552        0.0214         0.312      18
   3  -561.84663    638.771        0.0079        -0.092      20

VASP's OSZICAR for Ga4Cu9, on the final 4×4×4 k-mesh:
       N       E                     dE             d eps       ncg     rms          rms(c)
DAV:   1    -0.563804039868E+03   -0.56380E+03   -0.21451E+01  8820   0.240E+01    0.197E+01
DAV:   2    -0.562528814840E+03    0.12752E+01   -0.16828E+01  7740   0.358E+01    0.116E+01
DAV:   3    -0.562118275494E+03    0.41054E+00   -0.45057E+00  7650   0.236E+01    0.603E+00
DAV:   4    -0.562014513883E+03    0.10376E+00   -0.72778E-01  9750   0.103E+01    0.474E+00
DAV:   5    -0.562101002920E+03   -0.86489E-01   -0.73830E-01 12540   0.297E+00    0.558E+00
DAV:   6    -0.562106957133E+03   -0.59542E-02   -0.25367E-01 10005   0.257E+00    0.376E+00
DAV:   7    -0.562093682061E+03    0.13275E-01   -0.10259E-01  9615   0.307E+00    0.205E+00
DAV:   8    -0.562097240602E+03   -0.35585E-02   -0.96578E-02  9390   0.189E+00    0.545E+00
DAV:   9    -0.562102070511E+03   -0.48299E-02   -0.63485E-02 12990   0.588E-01    0.790E+00
DAV:  10    -0.562105681209E+03   -0.36107E-02   -0.19151E-02 13155   0.302E-01    0.657E+00
DAV:  11    -0.562105602621E+03    0.78589E-04   -0.53899E-03 13170   0.147E-01    0.584E+00
DAV:  12    -0.562104234343E+03    0.13683E-02   -0.25605E-03 11880   0.185E-01    0.525E+00
DAV:  13    -0.562103300153E+03    0.93419E-03   -0.88844E-04 12360   0.805E-02    0.472E+00
DAV:  14    -0.562097549290E+03    0.57509E-02   -0.12664E-03 10725   0.252E-01    0.154E+00
DAV:  15    -0.562097834017E+03   -0.28473E-03   -0.90714E-04  8640   0.167E-01    0.169E+00
DAV:  16    -0.562096809515E+03    0.10245E-02   -0.36561E-04  9120   0.784E-02    0.954E-01
DAV:  17    -0.562096895280E+03   -0.85766E-04   -0.92454E-05  8325   0.550E-02    0.103E+00
DAV:  18    -0.562096767566E+03    0.12771E-03   -0.28706E-05  5745   0.401E-02    0.101E+00
DAV:  19    -0.562095796554E+03    0.97101E-03   -0.23798E-04  8850   0.707E-02    0.293E-01
DAV:  20    -0.562095449945E+03    0.34661E-03   -0.15234E-04  9930   0.342E-02    0.756E-02
DAV:  21    -0.562095488853E+03   -0.38908E-04   -0.23158E-05  5805   0.173E-02    0.542E-02
DAV:  22    -0.562095346818E+03    0.14204E-03   -0.11857E-05  5400   0.151E-02    0.153E-01
DAV:  23    -0.562095334915E+03    0.11904E-04   -0.11392E-05  5400   0.145E-02
   1 F= -.56209533E+03 E0= -.56208328E+03  d E =-.241134E-01

Cu5Si, as DFT relaxed it:
P-62m; a 4.379, b 4.379, c 4.104, α 90.0, β 90.0, γ 120.0
Cu 3f 0.000 0.673 0.000
Cu 2d 0.667 0.333 0.500
Si 1b 0.000 0.000 0.500
Cu has 12 neighbours at 2.48–2.55 Å; Si has 12 neighbours at 2.50–2.53 Å.

The relaxation of Cu5Si on the coarser k-mesh, printed by the script:
step  energy/eV  volume/Å³  force/(eV/Å)  pressure/GPa  cycles
   1  -61.79875     69.028        0.0375        -1.876       9
   2  -61.80816     68.233        0.0037          -0.2      12
   3  -61.80811     68.143        0.0001         0.075      13

VASP's OSZICAR for Cu5Si, on the final 8×9×9 k-mesh:
       N       E                     dE             d eps       ncg     rms          rms(c)
DAV:   1    -0.619901460121E+02   -0.61990E+02   -0.16231E+00  6852   0.167E+01    0.561E+00
DAV:   2    -0.618849360337E+02    0.10521E+00   -0.14475E+00  6600   0.278E+01    0.328E+00
DAV:   3    -0.618200543232E+02    0.64882E-01   -0.37653E-01  6352   0.189E+01    0.131E+00
DAV:   4    -0.618109163030E+02    0.91380E-02   -0.47409E-02  7108   0.648E+00    0.668E-01
DAV:   5    -0.618121527737E+02   -0.12365E-02   -0.12037E-02  6876   0.106E+00    0.422E-01
DAV:   6    -0.618120241830E+02    0.12859E-03   -0.12522E-03  6680   0.840E-01    0.146E-01
DAV:   7    -0.618120331838E+02   -0.90008E-05   -0.12877E-04  7368   0.100E-01    0.902E-02
DAV:   8    -0.618120285808E+02    0.46030E-05   -0.39462E-05  6552   0.959E-02    0.197E-02
DAV:   9    -0.618120285413E+02    0.39440E-07   -0.49489E-06  3624   0.683E-02
   1 F= -.61812029E+02 E0= -.61808185E+02  d E =-.768654E-02

Cu10Sb3, as DFT relaxed it:
P63/m; a 9.940, b 9.940, c 4.246, α 90.0, β 90.0, γ 120.0
Cu 2d 0.667 0.333 0.250
Cu 6h 0.166 0.116 0.750
Cu 6h 0.418 0.441 0.750
Cu 6h 0.504 0.209 0.750
Sb 6h 0.107 0.363 0.750
Cu has 12 neighbours at 2.53–3.01 Å; Sb has 12 neighbours at 2.68–2.86 Å.

The relaxation of Cu10Sb3 on the coarser k-mesh, printed by the script:
step   energy/eV  volume/Å³  force/(eV/Å)  pressure/GPa  cycles
   1  -360.85088    371.538        0.0483        -2.677      12
   2  -360.91635    362.849        0.0299         0.441      15
   3  -360.91846    364.054        0.0071         0.248      15
   4  -360.91424    365.673        0.0077        -0.012      15
   5  -360.86959    365.673        0.0274        -0.664      14
   6  -360.87426    363.353        0.0116         0.085      14

VASP's OSZICAR for Cu10Sb3, on the final 8×4×4 k-mesh:
       N       E                     dE             d eps       ncg     rms          rms(c)
DAV:   1    -0.361102570218E+03   -0.36110E+03   -0.58875E+00 13144   0.235E+01    0.670E+00
DAV:   2    -0.360964604049E+03    0.13797E+00   -0.42278E+00 12408   0.256E+01    0.476E+00
DAV:   3    -0.360884939536E+03    0.79665E-01   -0.89245E-01 12008   0.142E+01    0.218E+00
DAV:   4    -0.360877284413E+03    0.76551E-02   -0.10485E-01 13200   0.423E+00    0.123E+00
DAV:   5    -0.360883753696E+03   -0.64693E-02   -0.64916E-02 14304   0.219E+00    0.629E-01
DAV:   6    -0.360885747828E+03   -0.19941E-02   -0.22416E-02 12592   0.185E+00    0.407E-01
DAV:   7    -0.360886115163E+03   -0.36733E-03   -0.59864E-03 13560   0.928E-01    0.289E-01
DAV:   8    -0.360886274683E+03   -0.15952E-03   -0.31404E-03 13008   0.662E-01    0.979E-02
DAV:   9    -0.360886320549E+03   -0.45866E-04   -0.14173E-03 12960   0.289E-01    0.692E-02
DAV:  10    -0.360886360181E+03   -0.39632E-04   -0.40071E-04 12592   0.187E-01    0.588E-02
DAV:  11    -0.360886357023E+03    0.31571E-05   -0.10667E-04 10872   0.777E-02    0.264E-02
DAV:  12    -0.360886357635E+03   -0.61170E-06   -0.81969E-06  5232   0.538E-02
   1 F= -.36088636E+03 E0= -.36087426E+03  d E =-.241912E-01

La3Cu3Sb4, as DFT relaxed it:
I-43d; a 9.853, b 9.853, c 9.853, α 90.0, β 90.0, γ 90.0
La 12b 0.750 0.375 0.500
Cu 12a 0.250 0.375 0.000
Sb 16c 0.922 0.078 0.578
La has 12 neighbours at 3.02–3.46 Å; Cu has 8 neighbours at 2.73–3.02 Å; Sb has 9 neighbours at 2.73–3.46 Å.

The relaxation of La3Cu3Sb4 on the coarser k-mesh, printed by the script:
step   energy/eV  volume/Å³  force/(eV/Å)  pressure/GPa  cycles
   1   -460.4817     485.09        0.0395        -1.152      27
   2  -460.51102    475.453        0.0717         1.158      20
   3  -460.51242    477.925        0.0182        -0.051      46
   4  -460.51358    476.807        0.0257        -0.059      26
   5  -460.48981    470.868        0.0727          1.58      31
   6  -460.50996    475.116        0.0166          0.31      34
   7  -460.50911    474.702        0.0283         0.602      59
   8  -460.51041    475.028        0.0095         -1.92      37
   9  -459.95315     465.96        0.7743         3.606      22
  10  -460.50268    474.043        0.0887         0.557      38
  11  -460.50768    474.467        0.0444         0.573      51
  12  -460.51359    476.807        0.0173         -0.34      18
  13  -460.46212    467.334        0.0283         1.611      19
  14  -460.51322    476.258        0.0079         0.363      36
  15  -460.51393    476.827        0.0079         0.018      28
  16   -460.5137    476.957        0.0015         0.411      29
  17  -460.44945    486.988        0.1377        -1.472      18
  18  -460.50916    479.436        0.0206        -0.295      20
  19  -460.51113    478.931        0.0165        -0.485      62
  20  -460.48889    471.456         0.109         0.865      25
  21  -460.51282     477.55        0.0022         -0.02      36
  22  -460.51281    478.022        0.0065         0.115      36
  23  -460.49999    481.934        0.0433        -0.713      27
  24  -460.51041    479.261        0.0119        -0.121      31
  25  -460.50924    479.537        0.0117        -0.288      37
  26  -460.50988    479.402        0.0119        -0.295      25
  27  -460.51191    478.662        0.0001        -0.339      49
  28  -460.50817    475.416        0.0599         0.214      27
  29  -460.51225    478.148        0.0043         0.218      50
  30  -460.51232    478.539         0.009        -0.308      31
  31  -460.51188    478.289        0.0097        -0.233      25

VASP's OSZICAR for La3Cu3Sb4, on the final 4×4×4 k-mesh:
       N       E                     dE             d eps       ncg     rms          rms(c)
DAV:   1    -0.461549658870E+03   -0.46155E+03   -0.13488E+01  5025   0.291E+01    0.148E+01
DAV:   2    -0.460999081764E+03    0.55058E+00   -0.17065E+01  4830   0.363E+01    0.107E+01
DAV:   3    -0.460480429008E+03    0.51865E+00   -0.31516E+00  5190   0.211E+01    0.209E+00
DAV:   4    -0.460513379673E+03   -0.32951E-01   -0.34838E-01  5220   0.571E+00    0.301E+00
DAV:   5    -0.460520715572E+03   -0.73359E-02   -0.72014E-02  5250   0.248E+00    0.274E+00
DAV:   6    -0.460522713056E+03   -0.19975E-02   -0.21885E-02  5280   0.137E+00    0.304E+00
DAV:   7    -0.460564946659E+03   -0.42234E-01   -0.13640E-01  4800   0.408E+00    0.903E+00
DAV:   8    -0.460556098983E+03    0.88477E-02   -0.11372E-01  5040   0.399E+00    0.376E+00
DAV:   9    -0.460518561121E+03    0.37538E-01   -0.35509E-01  5265   0.523E+00    0.450E+00
DAV:  10    -0.460519290657E+03   -0.72954E-03   -0.94850E-02  5265   0.387E+00    0.106E+00
DAV:  11    -0.460519462381E+03   -0.17172E-03   -0.14395E-02  5280   0.103E+00    0.410E-01
DAV:  12    -0.460519259513E+03    0.20287E-03   -0.51413E-03  5265   0.720E-01    0.291E-01
DAV:  13    -0.460519555991E+03   -0.29648E-03   -0.31803E-03  5280   0.413E-01    0.911E-02
DAV:  14    -0.460519609161E+03   -0.53170E-04   -0.60969E-04  5280   0.232E-01    0.271E-01
DAV:  15    -0.460519642665E+03   -0.33504E-04   -0.37626E-04  4260   0.165E-01    0.477E-01
DAV:  16    -0.460519590575E+03    0.52090E-04   -0.25098E-04  3900   0.171E-01    0.458E-01
DAV:  17    -0.460519498882E+03    0.91693E-04   -0.52667E-04  4680   0.187E-01    0.114E-01
DAV:  18    -0.460519507004E+03   -0.81212E-05   -0.90192E-05  3840   0.103E-01    0.356E-02
DAV:  19    -0.460519511424E+03   -0.44199E-05   -0.34320E-05  2820   0.581E-02
   1 F= -.46051951E+03 E0= -.46051951E+03  d E =-.178133E-20

LaSb2, as DFT relaxed it:
Cmce; a 6.363, b 6.221, c 18.683, α 90.0, β 90.0, γ 90.0
La 8f 0.500 0.863 0.890
Sb 8f 0.500 0.869 0.562
Sb 8e 0.750 0.127 0.750
La has 14 neighbours at 3.20–4.45 Å; Sb has 6 or 8 neighbours at 2.82–3.52 Å.

The relaxation of LaSb2 on the coarser k-mesh, printed by the script:
step   energy/eV  volume/Å³  force/(eV/Å)  pressure/GPa  cycles
   1  -331.88937    373.579        0.1417         -0.73      20
   2   -331.8916    366.154         0.144         0.418      24
   3  -331.92169    369.597        0.1007         0.005      18
   4  -331.92395    369.729        0.0081        -0.025      39

VASP's OSZICAR for LaSb2, on the final 8×8×2 k-mesh:
       N       E                     dE             d eps       ncg     rms          rms(c)
DAV:   1    -0.334022080706E+03   -0.33402E+03   -0.38061E+01 13972   0.680E+01    0.276E+01
DAV:   2    -0.331748471624E+03    0.22736E+01   -0.10384E+01 14936   0.534E+01    0.114E+01
DAV:   3    -0.332016473522E+03   -0.26800E+00   -0.10654E+01 16296   0.218E+01    0.966E+00
DAV:   4    -0.332041545500E+03   -0.25072E-01   -0.19215E+00 16472   0.189E+01    0.132E+00
DAV:   5    -0.332106607527E+03   -0.65062E-01   -0.37261E-01 16616   0.761E+00    0.286E+00
DAV:   6    -0.332079923274E+03    0.26684E-01   -0.11061E-01 16632   0.365E+00    0.209E+00
DAV:   7    -0.332071219363E+03    0.87039E-02   -0.13437E-01 16312   0.395E+00    0.123E-01
DAV:   8    -0.332074838029E+03   -0.36187E-02   -0.34461E-02 16632   0.157E+00    0.563E-01
DAV:   9    -0.332076206504E+03   -0.13685E-02   -0.12244E-02 16632   0.774E-01    0.543E-01
DAV:  10    -0.332077515708E+03   -0.13092E-02   -0.68216E-03 16632   0.521E-01    0.763E-01
DAV:  11    -0.332078369913E+03   -0.85420E-03   -0.36004E-03 15888   0.473E-01    0.175E+00
DAV:  12    -0.332079879704E+03   -0.15098E-02   -0.29763E-03 13848   0.309E-01    0.252E+00
DAV:  13    -0.332078496480E+03    0.13832E-02   -0.10086E-03 12544   0.374E-01    0.203E+00
DAV:  14    -0.332076049921E+03    0.24466E-02   -0.34276E-03 13520   0.460E-01    0.105E+00
DAV:  15    -0.332075434766E+03    0.61515E-03   -0.23704E-03 14824   0.343E-01    0.612E-01
DAV:  16    -0.332075339460E+03    0.95306E-04   -0.70583E-04 12832   0.158E-01    0.431E-01
DAV:  17    -0.332075249997E+03    0.89463E-04   -0.70645E-04 12624   0.191E-01    0.285E-01
DAV:  18    -0.332075232450E+03    0.17547E-04   -0.36400E-04 12672   0.124E-01    0.151E-01
DAV:  19    -0.332075243594E+03   -0.11144E-04   -0.15268E-04  9288   0.117E-01    0.479E-02
DAV:  20    -0.332075246234E+03   -0.26399E-05   -0.94621E-05  8736   0.843E-02    0.861E-03
DAV:  21    -0.332075250296E+03   -0.40619E-05   -0.44637E-05  8400   0.804E-02    0.687E-03
DAV:  22    -0.332075252439E+03   -0.21430E-05   -0.23200E-05  7704   0.599E-02
   1 F= -.33207525E+03 E0= -.33206853E+03  d E =-.134351E-01
